# A shear to the peak of the stress for F1-1: BaReMo5

Its self-consistent runs, the preliminary ones and those for corrections included. Energies and band edges depend on the cutoff and k-points, and different programs and functionals share no zero
| Program | Functional | Cutoff (eV) | Cell | Å³/atom | k-points | Energy (eV) | Pressure (GPa) | Largest force (eV/Å) |
| --- | --- | --- | --- | --- | --- | --- | --- | --- |
| Our DFT code | r2scan+rvv10 | 500 | Ba6Mo30Re6 | 21.639 | 15 | −250021.88872 | −0.001 | 0.0038 |
| Our DFT code | r2scan+rvv10 | 500 | Ba6Mo30Re6 | 21.639 | 25 | −250021.93181 | −0.007 | 0.0433 |
| Our DFT code | r2scan+rvv10 | 500 | Ba6Mo30Re6 | 21.639 | 31 | −250021.90061 | −0.039 | 0.0019 |
| Our DFT code | r2scan+rvv10 | 500 | Ba6Mo30Re6 | 21.855 | 31 | −250021.82687 | −1.155 | 0.0012 |
| Our DFT code | r2scan+rvv10 | 500 | Ba6Mo30Re6 | 21.855 | 31 | −250021.82621 | −1.154 | 0.0013 |
| Our DFT code | r2scan+rvv10 | 500 | Ba6Mo30Re6 | 21.855 | 31 | −250021.89675 | −0.219 | 0.0020 |
| Our DFT code | r2scan+rvv10 | 500 | Ba6Mo30Re6 | 21.663 | 31 | −250021.90094 | −0.000 | 0.0005 |
| Our DFT code | r2scan+rvv10 | 500 | Ba6Mo30Re6 | 21.734 | 31 | −250021.78265 | 0.180 | 0.0013 |
| Our DFT code | r2scan+rvv10 | 500 | Ba6Mo30Re6 | 21.811 | 31 | −250021.78405 | −0.007 | 0.0014 |
| Our DFT code | r2scan+rvv10 | 500 | Ba6Mo30Re6 | 21.811 | 31 | −250021.78405 | −0.006 | 0.0014 |
| Our DFT code | r2scan+rvv10 | 500 | Ba6Mo30Re6 | 21.805 | 31 | −250021.78401 | 0.019 | 0.0015 |
| Our DFT code | r2scan+rvv10 | 500 | Ba6Mo30Re6 | 21.808 | 31 | −250021.78404 | 0.004 | 0.0015 |
| Our DFT code | r2scan+rvv10 | 500 | Ba6Mo30Re6 | 22.003 | 31 | −250021.41285 | 0.141 | 0.0021 |
| Our DFT code | r2scan+rvv10 | 500 | Ba6Mo30Re6 | 22.085 | 31 | −250021.41818 | 0.050 | 0.0003 |
| Our DFT code | r2scan+rvv10 | 500 | Ba6Mo30Re6 | 22.333 | 31 | −250021.42603 | −0.040 | 0.0004 |
| Our DFT code | r2scan+rvv10 | 500 | Ba6Mo30Re6 | 22.341 | 31 | −250021.42587 | −0.010 | 0.0001 |
| Our DFT code | r2scan+rvv10 | 500 | Ba6Mo30Re6 | 22.339 | 31 | −250021.42581 | 0.002 | 0.0013 |
| Our DFT code | r2scan+rvv10 | 500 | Ba6Mo30Re6 | 22.867 | 31 | −250021.70473 | −0.390 | 0.0001 |
| Our DFT code | r2scan+rvv10 | 500 | Ba6Mo30Re6 | 22.407 | 31 | −250021.82128 | −0.905 | 0.0004 |
| Our DFT code | r2scan+rvv10 | 500 | Ba6Mo30Re6 | 21.838 | 31 | −250021.88905 | −0.431 | 0.0005 |
| Our DFT code | r2scan+rvv10 | 500 | Ba6Mo30Re6 | 21.644 | 31 | −250021.89683 | −0.018 | 0.0012 |
| Our DFT code | r2scan+rvv10 | 500 | Ba6Mo30Re6 | 21.662 | 31 | −250021.89692 | −0.003 | 0.0018 |
| Our DFT code | r2scan+rvv10 | 500 | Ba6Mo30Re6 | 21.666 | 31 | −250021.89693 | −0.001 | 0.0013 |
| Our DFT code | r2scan+rvv10 | 500 | Ba6Mo30Re6 | 22.074 | 31 | −250021.62691 | −0.025 | 0.0012 |
| Our DFT code | r2scan+rvv10 | 500 | Ba6Mo30Re6 | 22.062 | 31 | −250021.62704 | −0.006 | 0.0004 |
| Our DFT code | r2scan+rvv10 | 500 | Ba6Mo30Re6 | 22.031 | 31 | −250021.62735 | 0.012 | 0.0011 |
| Our DFT code | r2scan+rvv10 | 500 | Ba6Mo30Re6 | 22.028 | 31 | −250021.62740 | 0.004 | 0.0009 |
| Our DFT code | r2scan+rvv10 | 500 | Ba6Mo30Re6 | 22.604 | 31 | −250021.78311 | −0.340 | 0.0012 |
| Our DFT code | r2scan+rvv10 | 500 | Ba6Mo30Re6 | 22.138 | 31 | −250021.86231 | −0.805 | 0.0012 |
| Our DFT code | r2scan+rvv10 | 500 | Ba6Mo30Re6 | 21.794 | 31 | −250021.89822 | −0.325 | 0.0005 |
| Our DFT code | r2scan+rvv10 | 500 | Ba6Mo30Re6 | 21.643 | 31 | −250021.90324 | 0.006 | 0.0017 |
| Our DFT code | r2scan+rvv10 | 500 | Ba6Mo30Re6 | 21.648 | 31 | −250021.90325 | −0.001 | 0.0011 |
| Our DFT code | r2scan+rvv10 | 500 | Ba6Mo30Re6 | 22.183 | 31 | −250021.53046 | −0.004 | 0.0006 |
| Our DFT code | r2scan+rvv10 | 500 | Ba6Mo30Re6 | 22.495 | 31 | −250021.31762 | 0.019 | 0.0001 |
| Our DFT code | r2scan+rvv10 | 500 | Ba6Mo30Re6 | 22.522 | 31 | −250021.78816 | −0.288 | 0.0020 |
| Our DFT code | r2scan+rvv10 | 500 | Ba6Mo30Re6 | 22.497 | 31 | −250021.79501 | −0.316 | 0.0016 |
| Our DFT code | r2scan+rvv10 | 500 | Ba6Mo30Re6 | 22.411 | 31 | −250021.81465 | −0.365 | 0.0005 |
| Our DFT code | r2scan+rvv10 | 500 | Ba6Mo30Re6 | 21.818 | 31 | −250021.88152 | −0.165 | 0.0009 |
| Our DFT code | r2scan+rvv10 | 500 | Ba6Mo30Re6 | 21.681 | 31 | −250021.88414 | −0.020 | 0.0013 |
| Our DFT code | r2scan+rvv10 | 500 | Ba6Mo30Re6 | 21.675 | 31 | −250021.88418 | −0.001 | 0.0001 |
